# Powder patterns and thermal motion: Zn5SbSe4SCl3, polymorph S318

DFT here is VASP in r²SCAN+rVV10.

The nominal charges in Zn5SbSe4SCl3 are Zn +2, Sb +3, Se -2, S -2 and Cl -1.

Conventional cell of polymorph S318 at 300 K, from DFT's static cell and the learned potential's expansion by zero-point and thermal motion together
| Space group | a (Å) | b | c | α (°) | β | γ |
| --- | --- | --- | --- | --- | --- | --- |
| Cm | 55.906 | 3.913 | 6.404 | 90.0 | 91.8 | 90.0 |

Its highest X-ray peaks from 2θ = 3.1° to 70°, simulated for a wavelength of 1.5406 Å and lines 0.12° wide, each given by the reflection that adds the most at its top, and how far the learned potential's own cell would shift that
| h k l | d (Å) | 2θ (°) | Peak's height (highest = 100) | Shift in 2θ (°) |
| --- | --- | --- | --- | --- |
| 4 0 0 | 13.970 | 6.32 | 68 | −0.02 |
| 8 0 0 | 6.985 | 12.66 | 98 | −0.03 |
| 2 0 −2 | 3.191 | 27.94 | 51 | 0.00 |
| 7 1 1 | 3.062 | 29.14 | 100 | −0.02 |
| 11 1 1 | 2.769 | 32.30 | 56 | −0.04 |
| 0 2 0 | 1.956 | 46.37 | 47 | 0.02 |

Mean square displacements in S318 at 300 K, in the learned potential (Å²)
| S | Cl | Zn | Se | Sb |
| --- | --- | --- | --- | --- |
| 0.0123 | 0.0258 | 0.0161 | 0.0144 | 0.0146 |

Limits and warnings
Texture, absorption, anomalous scattering and diffuse scattering are left out.
For Cl in S318 43% of the rms force isn't harmonic at 600 K, so that element's motion is rough from there.
No separate long-range electric term is added to the phonons, so the splitting of longitudinal from transverse optical modes is missing at Γ and rough near it.
